# Charges and bonding: MnV3Pd2F21, polymorph S165

The nominal charges in MnV3Pd2F21 are Mn +2, V +5, Pd +2 and F -1.

Charges and bonding of MnV3Pd2F21 in polymorph S165
Structure: S165 (P1), 27 atoms
Spins: parallel, the lowest order found in this cell; U − J: V 2.5 eV, Mn 2.5 eV, Pd 2.5 eV, as calculated in VASP for this composition, chosen within the range tried to match half of HSE06's gap
Method: Bader basins of the density in r²SCAN+U with rVV10, by critic2

Bader charges (e) and basin volumes (Å³), as each element's mean (± is the change with lighter settings and to HSE06, and at least 0.01)
Mn: +2.07 ± 0.01, nominal charge +2, volume 7.3
V: +2.57 ± 0.03, nominal charge +5, volume 6.2, sites from +2.47 to +2.63
Pd: +1.28 ± 0.01, nominal charge +2, volume 15.7, sites from +1.26 to +1.29
F: -0.59 ± 0.01, nominal charge -1, volume 14.4, sites from -0.70 to -0.48
Nominal charges are assumed with the formula, for every polymorph alike, and need not be this structure's oxidation states

Hirshfeld charges (e), as each element's mean
Mn +0.53, V +0.68, Pd +0.61, F -0.18

Least density on the line between neighbours (e/Å³), as a mean, with their mean distance and the ELF there
V–F: 0.99 at 1.80 Å, ELF 0.20
Pd–F: 0.64 at 1.99 Å, ELF 0.13
Mn–F: 0.64 at 1.92 Å, ELF 0.14

Range of the smooth density's electrostatic energy at the nuclei, among each element's sites (eV; not core levels: no exchange, correlation or one-centre terms)
Mn 0.00, V 1.74, Pd 0.22, F 1.93

Moments of 0.1 μB or more, in spheres (radii V 0.76 Å, Mn 0.78 Å; the spin outside is missed, so projected moments can be larger)
Mn +3.16; V +0.77

Wall time and hardware
r²SCAN+rVV10+U, self-consistent (for the charges), in VASP at 600 eV, 27 atoms of S165 (P1), 26 k-points, 150 bands: 1196 s on 60 CPU cores (Intel(R) Xeon(R) Processor)
r²SCAN+rVV10+U, ELF of converged orbitals (for the charges), in VASP at 600 eV, 27 atoms of S165 (P1), 26 k-points, 150 bands: 13 s on 60 CPU cores (Intel(R) Xeon(R) Processor)
r²SCAN+U, self-consistent (for the charges' error bars), in VASP at 500 eV, 27 atoms of S165 (P1), 4 k-points, 146 bands: 613 s on 16 CPU cores (AMD EPYC)
HSE06, self-consistent from converged r²SCAN+U orbitals (for the charges' error bars), in VASP at 500 eV, 27 atoms of S165 (P1), 4 k-points, 136 bands: 1190 s on 16 CPU cores (AMD EPYC)
Bader basins in critic2, 27 atoms of S165 (P1), grid 90×90×240: 5.0 s with 16 CPU threads (Intel(R) Xeon(R) Processor)
Hirshfeld charges in critic2, 27 atoms of S165 (P1), grid 90×90×240: 7.4 s with 16 CPU threads (Intel(R) Xeon(R) Processor)
